# Phonons of Y3Al5O12 in DFT: YScAl16Hg2O28

Calculated with VASP (r²SCAN+rVV10) and phonopy.

## The displacements

| Run | Atom | Displacement (Å) | Energy above the undisplaced cell (meV) | Restoring force over displacement (eV/Å²) | Electronic steps |
| --- | --- | --- | --- | --- | --- |
| 1 | O 1 | −0.0115 0.0115 0.0115 | 5.29 | 23.245 | 12 |
| 2 | O 1 | 0.0115 −0.0115 0.0115 | 3.89 | 16.555 | 12 |
| 3 | O 1 | 0.0115 0.0115 −0.0115 | 2.94 | 11.397 | 12 |
| 4 | Al 49 | −0.0115 0.0115 0.0115 | 6.25 | 27.989 | 12 |
| 5 | Al 61 | −0.0115 0.0115 0.0115 | 4.12 | 17.717 | 12 |
| 6 | Y 69 | −0.0141 0.0141 0.0000 | 4.09 | 17.567 | 12 |
| 7 | O 1 | 0.0115 −0.0115 −0.0115 | 5.51 | 24.885 | 12 |
| 8 | O 1 | −0.0115 0.0115 −0.0115 | 3.97 | 16.923 | 12 |
| 9 | O 1 | −0.0115 −0.0115 0.0115 | 2.78 | 11.378 | 12 |
| 10 | Al 49 | 0.0115 −0.0115 −0.0115 | 6.48 | 29.777 | 12 |
| 11 | Y 69 | 0.0141 −0.0141 0.0000 | 4.07 | 17.407 | 11 |
| 12 | Al 61 | 0.0115 −0.0115 −0.0115 | 4.12 | 17.717 | 12 |

## The run that the report quotes

```
DAV:   6    -0.942271055943E+03   -0.14775E-03   -0.15529E-03   904   0.126E-01    0.193E-01
DAV:   7    -0.942270807361E+03    0.24858E-03   -0.18953E-04  1056   0.337E-02    0.742E-02
DAV:   8    -0.942270889956E+03   -0.82595E-04   -0.32385E-05   896   0.164E-02    0.175E-02
DAV:   9    -0.942270869030E+03    0.20926E-04   -0.16240E-06   504   0.503E-03    0.478E-03
DAV:  10    -0.942270876381E+03   -0.73506E-05   -0.51875E-07   456   0.368E-03    0.346E-03
DAV:  11    -0.942270873339E+03    0.30417E-05   -0.27053E-07   440   0.262E-03    0.437E-04
DAV:  12    -0.942270873548E+03   -0.20838E-06   -0.15599E-07   432   0.205E-03
   1 F= -.94227087E+03 E0= -.94227087E+03  d E =-.708862E-15
```

```
  FREE ENERGIE OF THE ION-ELECTRON SYSTEM (eV)
  ---------------------------------------------------
  free  energy   TOTEN  =      -942.27087355 eV

  energy  without entropy=     -942.27087355  energy(sigma->0) =     -942.27087355
 POSITION                                       TOTAL-FORCE (eV/Angst)
 -----------------------------------------------------------------------------------
      3.36541      7.20543     -2.38946        -0.001040     -0.003459     -0.001757
     -2.38946      3.36541      7.20543        -0.001867      0.000320     -0.010757
      4.77927      3.60290      2.62695         0.009150     -0.007152     -0.006414
      9.35775     -1.21308      2.38946         0.000343      0.009544      0.001120
      5.62313      0.60671      4.20926        -0.000976     -0.002080     -0.007171
      2.38946      2.62695      7.20544         0.003461     -0.003283     -0.012413
      0.36923      0.60672      7.77544         0.051942     -0.041195     -0.000110
      7.20543     -2.38946      3.36541        -0.006149      0.008959     -0.001862
      6.36158      5.38563      4.20926         0.101988      0.011159     -0.124671
      7.77544      0.36923      0.60672         0.006271      0.002820      0.000779
      0.60671      4.20926      5.62313        -0.001658     -0.006896     -0.002635
     -0.60671      1.78310      5.62312        -0.001323      0.010031     -0.005252
      1.78310      5.62312     -0.60671         0.006566      0.001692      0.000387
      0.60672      7.77544      0.36923        -0.000818      0.005213      0.000639
      4.20926      6.36158      5.38563        -0.017204      0.003354      0.006833
      5.38563      4.20926      6.36158        -0.002993     -0.013893      0.007072
      4.20926      5.62313      0.60671        -0.009852     -0.001290     -0.005077
      2.62695      4.77927      3.60290        -0.004679      0.006057      0.000416
      2.62695      7.20544      2.38946        -0.006029     -0.005966     -0.000904
     -0.36923      0.60672      1.78309        -0.002251      0.001096      0.013016
      2.38946      9.35775     -1.21308         0.006787      0.003537     -0.007414
     -1.21308      2.38946      9.35775        -0.001057      0.008183     -0.002368
      7.20544      2.38946      2.62695         0.002344      0.013727     -0.004513
      5.62312     -0.60671      1.78310        -0.000150      0.002687      0.007090
      2.62694     -1.21308      8.38181         0.175275     -0.189918     -0.107279
      8.38181      2.62694     -1.21308        -0.001040      0.005116      0.013053
      1.21309      2.38946      3.36541        -0.010762      0.000582      0.001177
     -3.36540      7.20543      3.60289        -0.005655     -0.080549     -0.048015
      0.36922      5.38564      1.78310        -0.005362      0.001417      0.008565
      3.60290      3.36541     -1.21309         0.002351      0.001355      0.007988
      5.62312      5.38563     -1.78309         0.001816     -0.000728     -0.005336
     -1.21308      8.38181      2.62694         0.012724     -0.002367     -0.000931
      0.36924      6.59907      4.20926        -0.005516     -0.000948     -0.010749
     -1.21309      3.60290      3.36541        -0.008258      0.008486     -0.005691
      7.20543      3.60289     -3.36540        -0.007702     -0.000825      0.002543
      2.38946      3.36541      1.21309        -0.000396      0.001573     -0.006187
      3.60289     -3.36540      7.20543        -0.007696      0.013651      0.000347
      3.36541     -1.21309      3.60290        -0.001736      0.008384      0.006023
      3.36541      1.21309      2.38946         0.000456     -0.008709      0.002332
      1.78310      0.36922      5.38564         0.013548     -0.005310      0.005504
      0.60672      1.78309     -0.36923        -0.002878      0.019916      0.016438
      1.78309     -0.36923      0.60672         0.014075     -0.002420      0.009141
      5.38563     -1.78309      5.62312        -0.006377     -0.001808      0.004677
      4.20926      0.36924      6.59907        -0.018098     -0.008126      0.009490
      6.59907      4.20926      0.36924         0.012106     -0.006371      0.009640
      5.38564      1.78310      0.36922         0.004191      0.009675      0.000350
     -1.78309      5.62312      5.38563        -0.005277     -0.003912     -0.004812
      3.60290      2.62695      4.77927        -0.001419     -0.003793      0.009147
      1.50964     -0.01155      8.97698        -0.437909      0.304543      0.289067
      4.49426      5.99235     -2.99618         0.001274     -0.002443     -0.002490
      5.99235      2.99618      1.49809        -0.016677     -0.008605      0.000299
     -2.99618      4.49426      5.99235        -0.006010      0.006665      0.006908
      5.99235     -2.99618      4.49426         0.009551     -0.022894     -0.008046
      2.99618      1.49809      5.99235        -0.000977      0.015058     -0.007582
      4.49426      0.00000      2.99618         0.000190      0.000313     -0.001671
      8.98853      1.49809      0.00000         0.003847     -0.009161     -0.006112
      2.99618      4.49426      0.00000         0.000053     -0.001300      0.000392
      0.00000      8.98853      1.49809        -0.000385      0.004537     -0.002501
      0.00000      2.99618      4.49426         0.004233     -0.001991      0.005353
      1.49809      5.99235      2.99618         0.006548     -0.000099     -0.000359
      5.99235      0.00000      0.00000         0.000103     -0.001673      0.002075
     -2.99618      2.99618      2.99618         0.013505     -0.048776      0.014049
      2.99618      2.99618      2.99618         0.001990      0.002279     -0.001382
      2.99618     -2.99618      2.99618         0.006161     -0.003765     -0.002237
      0.00000      0.00000      0.00000         0.014377      0.000432     -0.034274
      0.00000      0.00000      5.99235        -0.010386      0.011064      0.005294
      0.00000      5.99235      0.00000         0.008105     -0.000840     -0.003961
      2.99618      2.99618     -2.99618        -0.009137     -0.009197      0.003774
      4.49426      5.99235      2.99618         0.062345      0.005654      0.016880
      2.99618      7.49044      0.00000         0.002231     -0.003615      0.004868
      2.99618      4.49426      5.99235         0.005262      0.001817     -0.002250
      0.00000      2.99618      7.49044         0.003948     -0.012020      0.013519
      5.99235      2.99618      4.49426        -0.007356      0.022233      0.005714
      7.49044     -0.00000      2.99618        -0.000474     -0.008990      0.000822
      1.49809      0.00000      2.99618        -0.000458      0.000127     -0.008244
      2.99618     -1.49809      5.99235         0.012491     -0.012895     -0.045944
      2.99618      1.49809      0.00000        -0.015688     -0.004793     -0.011841
      5.99235      2.99618     -1.49809        -0.004454     -0.001657     -0.005591
      0.00000      2.99618      1.49809         0.011755     -0.008723     -0.010901
     -1.49809      5.99235      2.99618         0.062764      0.031180      0.024922
 -----------------------------------------------------------------------------------
    total drift:                                0.000029      0.000207     -0.000048
```

## Frequencies at the wave vectors that the supercell holds, in THz

Further known sources of error: the phonons' missing dipole–dipole term.
